# Phonons of S2 in DFT: Ca2Sn5I2O6

Calculated with VASP (r²SCAN+rVV10) and phonopy.

## The displacements

| Run | Atom | Displacement (Å) | Energy above the undisplaced cell (meV) | Restoring force over displacement (eV/Å²) | Electronic steps |
| --- | --- | --- | --- | --- | --- |
| 1 | O 1 | −0.0050 −0.0114 −0.0156 | 1.86 | 6.487 | 14 |
| 2 | O 1 | 0.0136 0.0016 −0.0146 | 3.57 | 14.726 | 13 |
| 3 | O 1 | 0.0039 −0.0135 0.0142 | 3.13 | 10.849 | 14 |
| 4 | O 4 | −0.0050 −0.0114 −0.0156 | 3.31 | 12.648 | 16 |
| 5 | O 4 | 0.0136 0.0016 −0.0146 | 1.79 | 6.660 | 14 |
| 6 | O 4 | 0.0039 −0.0135 0.0142 | 2.85 | 10.854 | 14 |
| 7 | O 7 | −0.0050 −0.0114 −0.0156 | 2.81 | 9.286 | 17 |
| 8 | O 7 | 0.0136 0.0016 −0.0146 | 3.49 | 14.445 | 14 |
| 9 | O 7 | 0.0039 −0.0135 0.0142 | 2.66 | 9.139 | 14 |
| 10 | O 10 | −0.0050 −0.0114 −0.0156 | 5.37 | 23.417 | 14 |
| 11 | O 10 | 0.0136 0.0016 −0.0146 | 3.19 | 9.866 | 13 |
| 12 | O 10 | 0.0039 −0.0135 0.0142 | 2.68 | 9.978 | 15 |
| 13 | O 22 | −0.0050 −0.0114 −0.0156 | 2.38 | 7.764 | 17 |
| 14 | O 22 | 0.0136 0.0016 −0.0146 | 2.68 | 11.132 | 11 |
| 15 | O 22 | 0.0039 −0.0135 0.0142 | 2.39 | 6.424 | 17 |
| 16 | O 25 | −0.0050 −0.0114 −0.0156 | 2.33 | 6.929 | 15 |
| 17 | O 25 | 0.0136 0.0016 −0.0146 | 1.87 | 4.718 | 13 |
| 18 | O 25 | 0.0039 −0.0135 0.0142 | 2.95 | 11.654 | 15 |
| 19 | Ca 37 | −0.0050 −0.0114 −0.0156 | 1.97 | 6.463 | 19 |
| 20 | Ca 37 | 0.0136 0.0016 −0.0146 | 2.04 | 6.785 | 17 |
| 21 | Ca 37 | 0.0039 −0.0135 0.0142 | 2.04 | 6.705 | 14 |
| 22 | Ca 40 | −0.0050 −0.0114 −0.0156 | 2.92 | 10.908 | 13 |
| 23 | Ca 40 | 0.0136 0.0016 −0.0146 | 2.36 | 7.992 | 15 |
| 24 | Ca 40 | 0.0039 −0.0135 0.0142 | 2.02 | 6.463 | 14 |
| 25 | Ca 46 | −0.0050 −0.0114 −0.0156 | 2.26 | 7.765 | 15 |
| 26 | Ca 46 | 0.0136 0.0016 −0.0146 | 3.13 | 11.984 | 16 |
| 27 | Ca 46 | 0.0039 −0.0135 0.0142 | 2.18 | 7.288 | 15 |
| 28 | Sn 49 | −0.0050 −0.0114 −0.0156 | 3.96 | 15.490 | 13 |
| 29 | Sn 49 | 0.0136 0.0016 −0.0146 | 1.96 | 8.258 | 15 |
| 30 | Sn 49 | 0.0039 −0.0135 0.0142 | 4.23 | 16.503 | 13 |
| 31 | Sn 52 | −0.0050 −0.0114 −0.0156 | 4.17 | 17.024 | 13 |
| 32 | Sn 52 | 0.0136 0.0016 −0.0146 | 3.26 | 13.193 | 14 |
| 33 | Sn 52 | 0.0039 −0.0135 0.0142 | 3.05 | 11.199 | 14 |
| 34 | Sn 55 | −0.0050 −0.0114 −0.0156 | 3.80 | 15.123 | 14 |
| 35 | Sn 55 | 0.0136 0.0016 −0.0146 | 1.97 | 7.301 | 14 |
| 36 | Sn 55 | 0.0039 −0.0135 0.0142 | 2.99 | 11.563 | 14 |
| 37 | Sn 58 | −0.0050 −0.0114 −0.0156 | 1.81 | 5.200 | 40 |
| 38 | Sn 58 | 0.0136 0.0016 −0.0146 | 1.73 | 5.943 | 21 |
| 39 | Sn 58 | 0.0039 −0.0135 0.0142 | 2.52 | 7.777 | 14 |
| 40 | Sn 61 | −0.0050 −0.0114 −0.0156 | 3.64 | 13.658 | 15 |
| 41 | Sn 61 | 0.0136 0.0016 −0.0146 | 3.16 | 12.864 | 14 |
| 42 | Sn 61 | 0.0039 −0.0135 0.0142 | 2.81 | 10.278 | 16 |
| 43 | I 79 | −0.0050 −0.0114 −0.0156 | 1.01 | 1.411 | 13 |
| 44 | I 79 | 0.0136 0.0016 −0.0146 | 0.71 | 1.377 | 15 |
| 45 | I 79 | 0.0039 −0.0135 0.0142 | 2.02 | 1.944 | 16 |
| 46 | I 85 | −0.0050 −0.0114 −0.0156 | 1.15 | 3.737 | 15 |
| 47 | I 85 | 0.0136 0.0016 −0.0146 | 1.05 | 2.918 | 13 |
| 48 | I 85 | 0.0039 −0.0135 0.0142 | 1.20 | 2.864 | 16 |
| 49 | O 1 | 0.0050 0.0114 0.0156 | 2.25 | 6.773 | 17 |
| 50 | O 1 | −0.0136 −0.0016 0.0146 | 3.75 | 14.537 | 14 |
| 51 | O 1 | −0.0039 0.0135 −0.0142 | 2.64 | 10.456 | 15 |
| 52 | O 4 | 0.0050 0.0114 0.0156 | 3.32 | 13.229 | 14 |
| 53 | O 4 | −0.0136 −0.0016 0.0146 | 2.34 | 6.560 | 14 |
| 54 | O 4 | −0.0039 0.0135 −0.0142 | 2.94 | 10.748 | 14 |
| 55 | O 7 | 0.0050 0.0114 0.0156 | 2.33 | 9.272 | 15 |
| 56 | O 7 | −0.0136 −0.0016 0.0146 | 3.62 | 13.747 | 14 |
| 57 | O 7 | −0.0039 0.0135 −0.0142 | 2.48 | 9.136 | 13 |
| 58 | O 10 | 0.0050 0.0114 0.0156 | 5.42 | 23.189 | 15 |
| 59 | O 10 | −0.0136 −0.0016 0.0146 | 2.27 | 10.255 | 14 |
| 60 | O 10 | −0.0039 0.0135 −0.0142 | 2.79 | 10.023 | 14 |
| 61 | O 22 | 0.0050 0.0114 0.0156 | 2.18 | 7.651 | 14 |
| 62 | O 22 | −0.0136 −0.0016 0.0146 | 3.23 | 11.151 | 14 |
| 63 | O 22 | −0.0039 0.0135 −0.0142 | 1.70 | 6.621 | 15 |
| 64 | O 25 | 0.0050 0.0114 0.0156 | 1.88 | 6.961 | 11 |
| 65 | O 25 | −0.0136 −0.0016 0.0146 | 1.47 | 4.642 | 15 |
| 66 | O 25 | −0.0039 0.0135 −0.0142 | 3.23 | 11.902 | 15 |
| 67 | Ca 37 | 0.0050 0.0114 0.0156 | 2.06 | 6.415 | 14 |
| 68 | Ca 37 | −0.0136 −0.0016 0.0146 | 2.19 | 6.971 | 14 |
| 69 | Ca 37 | −0.0039 0.0135 −0.0142 | 2.09 | 6.549 | 15 |
| 70 | Sn 49 | 0.0050 0.0114 0.0156 | 3.91 | 16.643 | 14 |
| 71 | Sn 49 | −0.0136 −0.0016 0.0146 | 2.81 | 8.179 | 17 |
| 72 | Sn 49 | −0.0039 0.0135 −0.0142 | 3.49 | 16.042 | 11 |
| 73 | Sn 52 | 0.0050 0.0114 0.0156 | 3.93 | 16.032 | 13 |
| 74 | Sn 52 | −0.0136 −0.0016 0.0146 | 3.43 | 12.943 | 16 |
| 75 | Sn 52 | −0.0039 0.0135 −0.0142 | 2.84 | 10.821 | 14 |
| 76 | Sn 55 | 0.0050 0.0114 0.0156 | 3.96 | 16.194 | 14 |
| 77 | Sn 55 | −0.0136 −0.0016 0.0146 | 2.41 | 7.236 | 14 |
| 78 | Sn 55 | −0.0039 0.0135 −0.0142 | 3.18 | 12.029 | 13 |
| 79 | Sn 58 | 0.0050 0.0114 0.0156 | 1.68 | 5.371 | 49 |
| 80 | Sn 58 | −0.0136 −0.0016 0.0146 | 2.07 | 5.764 | 15 |
| 81 | Sn 58 | −0.0039 0.0135 −0.0142 | 2.16 | 8.192 | 15 |
| 82 | Sn 61 | 0.0050 0.0114 0.0156 | 3.15 | 12.941 | 14 |
| 83 | Sn 61 | −0.0136 −0.0016 0.0146 | 3.26 | 11.905 | 15 |
| 84 | Sn 61 | −0.0039 0.0135 −0.0142 | 2.70 | 9.938 | 17 |
| 85 | I 79 | 0.0050 0.0114 0.0156 | 1.03 | 1.438 | 18 |
| 86 | I 79 | −0.0136 −0.0016 0.0146 | 1.31 | 1.383 | 13 |
| 87 | I 79 | −0.0039 0.0135 −0.0142 | 0.11 | 1.949 | 15 |
| 88 | I 85 | 0.0050 0.0114 0.0156 | 1.82 | 3.871 | 15 |
| 89 | I 85 | −0.0136 −0.0016 0.0146 | 1.60 | 2.994 | 18 |
| 90 | I 85 | −0.0039 0.0135 −0.0142 | 1.43 | 2.890 | 13 |
| 91 | Ca 40 | 0.0050 0.0114 0.0156 | 2.92 | 10.909 | 19 |
| 92 | Ca 40 | −0.0136 −0.0016 0.0146 | 2.32 | 7.986 | 18 |
| 93 | Ca 40 | −0.0039 0.0135 −0.0142 | 2.02 | 6.466 | 18 |
| 94 | Ca 46 | 0.0050 0.0114 0.0156 | 2.29 | 7.765 | 14 |
| 95 | Ca 46 | −0.0136 −0.0016 0.0146 | 3.13 | 11.989 | 14 |
| 96 | Ca 46 | −0.0039 0.0135 −0.0142 | 2.22 | 7.265 | 15 |

## The run that the report quotes

```
DAV:   8    -0.152694979553E+04    0.10465E-02   -0.11286E-03  1968   0.278E-01    0.525E-02
DAV:   9    -0.152694944703E+04    0.34850E-03   -0.58658E-04  1840   0.154E-01    0.232E-02
DAV:  10    -0.152694931947E+04    0.12756E-03   -0.10755E-04  1816   0.973E-02    0.177E-02
DAV:  11    -0.152694927938E+04    0.40086E-04   -0.96757E-06   856   0.343E-02    0.114E-02
DAV:  12    -0.152694915768E+04    0.12170E-03   -0.13108E-05   920   0.434E-02    0.518E-03
DAV:  13    -0.152694917233E+04   -0.14644E-04   -0.19259E-05  1064   0.377E-02    0.380E-03
DAV:  14    -0.152694917281E+04   -0.47738E-06   -0.31550E-06   768   0.164E-02
   1 F= -.15269492E+04 E0= -.15269492E+04  d E =-.142366E-22
```

```
  FREE ENERGIE OF THE ION-ELECTRON SYSTEM (eV)
  ---------------------------------------------------
  free  energy   TOTEN  =     -1526.94917281 eV

  energy  without entropy=    -1526.94917281  energy(sigma->0) =    -1526.94917281
 POSITION                                       TOTAL-FORCE (eV/Angst)
 -----------------------------------------------------------------------------------
      1.79281     -3.56703     -8.37571         0.006724     -0.031015     -0.039608
      0.65182     -4.68044      1.79061        -0.004738      0.002754     -0.011586
      5.72260    -12.10973     -8.35160        -0.007417      0.001472     -0.010860
      6.84153    -10.99613     -4.18854         0.018054     -0.000826     -0.001505
      2.91174     -2.45343     -4.21265        -0.011782      0.014857     -0.024773
     -1.49413    -10.99436     -4.18558         0.015370     -0.001567     -0.003322
      8.91786    -13.10856     -6.31644         0.007176      0.010905      0.006286
      4.98807     -4.56586     -6.34055         0.011262      0.011735      0.003107
      3.84708     -5.67927      3.82577         0.008664      0.009431      0.002651
      4.09863    -11.38685      3.84212         0.102463      0.144806      0.459486
      6.38563     -9.14859    -16.47491        -0.025387     -0.002741      0.008005
      5.24464    -10.26200     -6.30859        -0.025691     -0.002689      0.008173
      2.15904     -4.97585     -5.92956        -0.012043     -0.001905      0.009962
     10.49470     -4.97762     -5.93252        -0.013892     -0.001298      0.002182
      6.08883    -13.51855     -5.90545        -0.018371      0.000411      0.001895
      0.08271     -2.86342     -3.80166         0.007315      0.009794     -0.008221
      5.15349    -10.29271    -13.94387        -0.010628     -0.012158     -0.001927
      4.01250    -11.40612     -3.77755        -0.008815     -0.013264     -0.006079
      4.89692     -4.59658    -13.97584         0.025799      0.002263     -0.008092
      3.75593     -5.70998     -3.80952         0.024444      0.005355     -0.005481
      2.61494     -6.82339      6.35681         0.024688     -0.001093     -0.011435
      2.14526    -13.62218      3.03576        -0.007304     -0.000152     -0.008397
      7.69211     -3.96784     -7.15763         0.007691      0.019553     -0.008667
      3.28625    -12.50877     -7.13056         0.006669      0.017608     -0.009262
      0.16481     -4.57203     -1.50395        -0.001621      0.010306      0.010256
      5.23559    -12.00132    -11.64616        -0.002281      0.004334      0.012572
      4.09460    -13.11472     -1.47984        -0.002306      0.000647      0.009775
      7.20776    -12.40495     -1.74239         0.007205     -0.001790      0.009754
      3.27797     -3.86225     -1.76650         0.004776      0.003918      0.006881
      8.34875    -11.29154    -11.90871         0.005815     -0.003752      0.009829
      6.85531     -2.34981    -13.15387        -0.001282     -0.017069      0.011340
      5.71432     -3.46321     -2.98754        -0.013362     -0.015169      0.008427
      1.30846    -12.00414     -2.96047        -0.008279     -0.020788      0.008649
      8.83576    -11.39995     -8.61416        -0.002591     -0.004713     -0.012601
      4.90597     -2.85726     -8.63827         0.004311     -0.002310     -0.012442
      3.76498     -3.97067      1.52806         0.001117     -0.003740     -0.013214
      7.18817    -11.49313     -6.49220         0.004733     -0.002791     -0.003236
      3.25838     -2.95043     -6.51631         0.005416     -0.015703     -0.018459
     -1.14749    -11.49136     -6.48924         0.003019     -0.002379     -0.001258
     -1.63244     -3.71376     -5.06963        -0.001983     -0.002440     -0.011122
      6.70322     -3.71553     -5.07259         0.000803     -0.001180     -0.001722
      2.29735    -12.25645     -5.04552         0.000756      0.001626      0.000768
      1.81240     -4.47886     -3.62591        -0.002424     -0.007115     -0.000763
     10.14806     -4.48063     -3.62887        -0.003303      0.004109      0.002480
      5.74219    -13.02155     -3.60180        -0.002837      0.004413      0.002364
      7.03567    -11.70064    -10.13016         0.002045      0.001951      0.002048
      3.10588     -3.15794    -10.15427        -0.006944     -0.001262      0.007597
      1.96490     -4.27135      0.01206        -0.000147     -0.001273      0.002279
      3.06670    -11.81788      2.21033        -0.114348     -0.041465     -0.222999
      8.61355     -2.16355     -7.98306         0.019107      0.010710     -0.008924
      4.20769    -10.70448     -7.95599         0.019814      0.013244     -0.009349
      3.99675    -10.80103      5.80688         0.007932     -0.071448     -0.181859
      6.27872     -8.57422    -14.52576         0.003534      0.006842     -0.000151
      5.13773     -9.68762     -4.35944         0.004312      0.005945     -0.001349
      0.99597     -5.35851     -7.58636         0.013861      0.012213     -0.008125
      9.33162     -5.36028     -7.58932         0.011970     -0.004493     -0.003306
      4.92576    -13.90121     -7.56225         0.015991     -0.002729     -0.002642
      8.83358     -5.33737    -11.36603         0.002679      0.005685     -0.004525
      7.69259     -6.45078     -1.19970         0.006288      0.008997     -0.005174
      3.28672    -14.99171     -1.17263         0.007068      0.012999      0.000293
      8.63876     -1.63401    -12.10108         0.003925      0.004755      0.012307
      4.23289    -10.17493    -12.07401         0.014287      0.009915      0.004752
      3.09191    -11.28834     -1.90769         0.013349      0.012371      0.007001
      8.00460    -10.61347     -2.53174        -0.017525      0.004675      0.002121
      4.07481     -2.07077     -2.55585        -0.004141      0.001547      0.012371
     -0.33105    -10.61170     -2.52878        -0.012810      0.004952      0.003695
      0.16699    -10.63461      1.24792         0.012487     -0.013232      0.004547
      5.71385     -0.98028     -8.94547        -0.008295     -0.009756      0.003669
      1.30798     -9.52120     -8.91840        -0.003866     -0.009227      0.007352
      5.93387     -4.15410    -12.32844        -0.022693     -0.014212      0.011327
      4.79288     -5.26751     -2.16211        -0.017578     -0.016215      0.008803
      0.38702    -13.80843     -2.13504        -0.017998     -0.007812      0.012486
      0.36181    -14.33797      1.98298        -0.001785     -0.004616     -0.003239
      5.90866     -4.68364     -8.21042        -0.014273     -0.009533     -0.003333
      4.76768     -5.79705      1.95591        -0.010414     -0.009213     -0.003623
      5.00382     -5.17095    -15.92498        -0.003544     -0.004970     -0.000083
      3.86284     -6.28436     -5.75866        -0.007303     -0.005884     -0.001275
      2.72185     -7.39777      4.40766        -0.003905     -0.001124      0.000332
      2.29444     -7.35990     -0.67862        -0.012558      0.043668     -0.027063
     10.63009     -7.36167     -0.68157        -0.013038      0.041484     -0.027980
      3.43542     -6.24650    -10.84494        -0.012429      0.041504     -0.028079
      6.70613     -8.61208     -9.43949         0.004454     -0.042325      0.025838
      5.56515     -9.72549      0.72684         0.016908     -0.039495      0.024347
     -1.62952     -8.61031     -9.43653         0.011588     -0.042717      0.025287
     -0.72430     -6.63520     -4.21703         0.009385     -0.018397     -0.012436
      7.61136     -6.63697     -4.21999         0.008559     -0.018637     -0.013227
      3.20549    -15.17790     -4.19292         0.007446     -0.021202     -0.015947
      9.72487     -9.33678     -5.90107        -0.009177      0.019436      0.018127
      5.79508     -0.79409     -5.92518        -0.009169      0.018891      0.014829
      1.38921     -9.33501     -5.89811        -0.008983      0.018800      0.012471
 -----------------------------------------------------------------------------------
    total drift:                               -0.000891      0.000833     -0.000886
```

## Frequencies at the wave vectors that the supercell holds, in THz

(−0.333, −0.333, −0.333): 0.66 0.78 0.82 0.86 0.98 1.05 1.15 1.32 1.53 1.62 1.68 1.71 1.80 1.88 1.95 2.03 2.09 2.20 2.25 2.40 2.46 2.52 2.57 2.62 2.71 2.79 2.92 2.98 3.17 3.27 3.30 3.42 3.44 3.50 3.55 3.68 3.75 3.98 4.15 4.31 4.66 4.76 5.18 5.30 5.43 5.47 5.67 5.76 6.22 6.30 6.37 6.78 7.07 7.33 7.47 7.87 8.15 8.27 8.56 8.86 9.23 9.53 9.84 9.92 10.45 10.57 10.76 10.89 11.04 11.23 11.43 11.74 12.16 12.32 12.52 12.85 12.92 13.40 13.78 14.21 15.03 15.20 15.48 16.03 16.54 16.65 17.01 17.25 20.89 21.02
